# Tests for magnetic moments: Ba12Zr2Ti2Si3Ge3Pb2O36

The nominal charges in Ba12Zr2Ti2Si3Ge3Pb2O36 are Ba +2, Zr +4, Ti +4, Si +4, Ge +4, Pb +4 and O -2.

Our DFT code, spin-polarised r²SCAN, polymorph F3 (state F3-6), seeded moments: parallel (some lines and columns)
Crystal: 60 atoms, lattice volume = 882.709 Å³
Starting moments: Σ|m| = 60 μB on 60 of 60 sites
SCF iter   1: F=-144156.276933 eV  dr2=5.95e1  M=0.000 μB ∫|m|=8.541 μB
SCF iter   2: F=-144176.952706 eV  dr2=2.48e1  M=0.000 μB ∫|m|=5.959 μB
SCF iter  10: F=-144186.665294 eV  dr2=9.59e-5  M=0.000 μB ∫|m|=0.136 μB
SCF iter  19: F=-144186.665691 eV  dr2=4.62e-11  M=0.000 μB ∫|m|=0.000 μB
SCF converged after 19 iterations
Magnetization: 0.0000 μB (233.0000 up, 233.0000 down)
Absolute magnetization: 0.0001 μB (∫|ρ↑−ρ↓|, with the PAW one-centre terms)
E sigma→0 (E₀):  -144186.665691 eV

Our DFT code, spin-polarised r²SCAN, polymorph F3 (state F3-6), seeded moments: opposed 1 (some lines and columns)
Crystal: 60 atoms, lattice volume = 882.709 Å³
Starting moments: Σ|m| = 60 μB on 60 of 60 sites
SCF iter   1: F=-144153.395165 eV  dr2=6.05e1  M=0.000 μB ∫|m|=11.085 μB
SCF iter   2: F=-144176.165545 eV  dr2=2.45e1  M=0.000 μB ∫|m|=8.511 μB
SCF iter  11: F=-144186.664131 eV  dr2=2.83e-5  M=0.000 μB ∫|m|=0.253 μB
SCF iter  21: F=-144186.665691 eV  dr2=4.45e-11  M=0.000 μB ∫|m|=0.000 μB
SCF converged after 21 iterations
Magnetization: 0.0000 μB (233.0000 up, 233.0000 down)
Absolute magnetization: 0.0001 μB (∫|ρ↑−ρ↓|, with the PAW one-centre terms)
E sigma→0 (E₀):  -144186.665691 eV

Our DFT code, spin-polarised r²SCAN, polymorph F3 (state F3-6), seeded moments: opposed 2 (some lines and columns)
Crystal: 60 atoms, lattice volume = 882.709 Å³
Starting moments: Σ|m| = 60 μB on 60 of 60 sites
SCF iter   1: F=-144152.486821 eV  dr2=6.14e1  M=0.000 μB ∫|m|=10.777 μB
SCF iter   2: F=-144176.250111 eV  dr2=2.45e1  M=0.000 μB ∫|m|=8.147 μB
SCF iter  11: F=-144186.664780 eV  dr2=8.22e-5  M=0.000 μB ∫|m|=0.195 μB
SCF iter  20: F=-144186.665691 eV  dr2=3.47e-11  M=0.000 μB ∫|m|=0.000 μB
SCF converged after 20 iterations
Magnetization: 0.0000 μB (233.0000 up, 233.0000 down)
Absolute magnetization: 0.0001 μB (∫|ρ↑−ρ↓|, with the PAW one-centre terms)
E sigma→0 (E₀):  -144186.665691 eV
